# Phonons of CsAuCl4 in DFT: Cs3K4Hg9Au2Cl27

Calculated with VASP (r²SCAN+rVV10) and phonopy.

## The displacements

| Run | Atom | Displacement (Å) | Energy above the undisplaced cell (meV) | Restoring force over displacement (eV/Å²) | Electronic steps |
| --- | --- | --- | --- | --- | --- |
| 1 | Cl 1 | 0.0049 −0.0110 −0.0160 | 0.44 | 1.862 | 12 |
| 2 | Cl 1 | −0.0049 −0.0110 0.0160 | 0.61 | 3.161 | 11 |
| 3 | Cl 1 | −0.0155 0.0000 −0.0126 | 1.98 | 10.263 | 12 |
| 4 | Cl 17 | 0.0049 −0.0110 −0.0160 | 0.28 | 1.307 | 12 |
| 5 | Cl 17 | −0.0049 −0.0110 0.0160 | 2.24 | 10.087 | 12 |
| 6 | Cl 17 | −0.0155 0.0000 −0.0126 | 0.31 | 2.116 | 12 |
| 7 | Cs 33 | 0.0049 −0.0110 −0.0160 | 0.38 | 2.036 | 12 |
| 8 | Cs 33 | −0.0155 0.0000 −0.0126 | 0.17 | 0.869 | 12 |
| 9 | Au 41 | 0.0049 −0.0110 −0.0160 | 1.21 | 6.053 | 12 |
| 10 | Au 41 | −0.0049 −0.0110 0.0160 | 4.46 | 22.274 | 10 |
| 11 | Au 41 | −0.0155 0.0000 −0.0126 | 4.40 | 22.019 | 12 |
| 12 | Cl 1 | −0.0049 0.0110 0.0160 | 0.33 | 1.957 | 11 |
| 13 | Cl 1 | 0.0049 0.0110 −0.0160 | 0.67 | 3.192 | 12 |
| 14 | Cl 1 | 0.0155 −0.0000 0.0126 | 2.27 | 10.976 | 11 |
| 15 | Cl 17 | −0.0049 0.0110 0.0160 | 0.24 | 1.253 | 12 |
| 16 | Cl 17 | 0.0049 0.0110 −0.0160 | 1.99 | 11.017 | 12 |
| 17 | Cl 17 | 0.0155 −0.0000 0.0126 | 0.52 | 2.024 | 12 |
| 18 | Cs 33 | −0.0049 0.0110 0.0160 | 0.45 | 2.066 | 11 |
| 19 | Cs 33 | 0.0155 −0.0000 0.0126 | 0.17 | 0.868 | 10 |
| 20 | Au 41 | −0.0049 0.0110 0.0160 | 1.21 | 6.044 | 10 |
| 21 | Au 41 | 0.0049 0.0110 −0.0160 | 4.46 | 22.279 | 12 |
| 22 | Au 41 | 0.0155 −0.0000 0.0126 | 4.40 | 22.015 | 10 |

## The run that the report quotes

```
DAV:   6    -0.846320688453E+03   -0.12024E-03   -0.18570E-03  8272   0.221E-01    0.112E-01
DAV:   7    -0.846320715583E+03   -0.27130E-04   -0.18103E-04  7056   0.128E-01    0.436E-02
DAV:   8    -0.846320752454E+03   -0.36870E-04   -0.58898E-05  6832   0.418E-02    0.270E-02
DAV:   9    -0.846320736526E+03    0.15928E-04   -0.19761E-06  3264   0.103E-02    0.896E-03
DAV:  10    -0.846320732778E+03    0.37480E-05   -0.65646E-06  4288   0.835E-03    0.774E-03
DAV:  11    -0.846320735069E+03   -0.22910E-05   -0.85434E-07  3008   0.804E-03    0.947E-03
DAV:  12    -0.846320735715E+03   -0.64691E-06   -0.40351E-07  3008   0.473E-03
   1 F= -.84632074E+03 E0= -.84632074E+03  d E =-.423577E-17
```

```
  FREE ENERGIE OF THE ION-ELECTRON SYSTEM (eV)
  ---------------------------------------------------
  free  energy   TOTEN  =      -846.32073572 eV

  energy  without entropy=     -846.32073572  energy(sigma->0) =     -846.32073572
 POSITION                                       TOTAL-FORCE (eV/Angst)
 -----------------------------------------------------------------------------------
     -4.13473    -10.25099     -4.82158        -0.007532      0.001682      0.000338
     -4.13473     -4.09209     -4.82158        -0.204394      0.048886     -0.050218
    -10.77443     -7.17154     -4.61568        -0.007122      0.002343      0.000592
     -8.04432     -7.17154    -13.56035        -0.002667      0.000857      0.001687
     -1.13991     -7.17154      0.55514         0.006646      0.001921     -0.000757
     -1.13991     -1.01263      0.55514         0.006585      0.001794     -0.000797
     -7.77960     -4.09209      0.76104         0.007896      0.001856     -0.000491
     -5.04949     -4.09209     -8.18364         0.009367      0.002256     -0.000313
      0.22515     -5.14627     -3.91720        -0.172886      0.040171     -0.049543
     -2.50496     -5.14627      5.02747         0.006907     -0.002073     -0.000929
     -6.41455     -2.06682     -3.71130         0.011818     -0.002958      0.000371
     -6.41455     -8.22572     -3.71130         0.007321     -0.001433     -0.000752
     -2.76968     -8.22572     -9.29391        -0.007874     -0.001978      0.000540
     -5.49979     -8.22572     -0.34924        -0.007814     -0.001736      0.000573
     -9.40937     -5.14627     -9.08801        -0.005092     -0.001444      0.001028
     -9.40937    -11.30517     -9.08801        -0.006514     -0.001858      0.000845
     -5.40112     -6.46082      5.77298        -0.002766      0.008461     -0.005526
     -2.67101     -6.46082     -3.17169        -0.031786      0.026102     -0.033506
     -9.31070     -9.54027     -2.96579        -0.001633      0.009807     -0.006153
     -9.31070     -3.38137     -2.96579        -0.002285      0.008853     -0.005831
     -2.60363     -3.38137     -1.09475         0.001650      0.009893      0.005926
     -2.60363     -9.54027     -1.09475         0.002461      0.009503      0.005244
     -6.51322     -6.46082     -9.83352         0.002650      0.008831      0.005993
     -9.24333     -6.46082     -0.88885         0.002767      0.008907      0.005698
     -1.23858     -2.77753     -5.56708        -0.027014      0.007988     -0.021689
     -1.23858     -8.93643     -5.56708         0.002031     -0.009378      0.005885
     -5.14817     -5.85698    -14.30586         0.002525     -0.008918      0.005512
     -7.87827     -5.85698     -5.36118         0.003153     -0.008044      0.005306
     -4.03606     -5.85698      1.30064        -0.002390     -0.008256     -0.006150
     -1.30595     -5.85698     -7.64403        -0.003126     -0.007951     -0.005470
     -7.94565     -8.93643     -7.43813        -0.002029     -0.008925     -0.005650
     -7.94565     -2.77753     -7.43813        -0.002158     -0.008924     -0.005403
      0.68253     -2.04604     -2.23617        -0.001451     -0.006888     -0.001786
      0.68253     -8.20494     -2.23617        -0.000194      0.000570     -0.001926
     -3.22706     -5.12549    -10.97494        -0.000037     -0.002371     -0.000210
     -5.95717     -5.12549     -2.03027        -0.001476     -0.004135      0.002958
     -0.68253    -10.27177      2.23617        -0.001406      0.001161      0.002991
     -0.68253     -4.11287      2.23617        -0.000030      0.003012     -0.000153
     -7.32222     -7.19232      2.44207        -0.000281      0.005954     -0.001887
     -4.59211     -7.19232     -6.50261        -0.001538     -0.001608     -0.001829
     -1.97034     -4.61918     -4.38196         0.437649     -0.117853      0.159178
     -4.68490     -4.61918      4.57529         0.000378      0.000795     -0.000689
     -8.59449     -1.53973     -4.16349        -0.005224     -0.000642     -0.002657
     -8.59449     -7.69863     -4.16349        -0.000320     -0.001567      0.000948
     -3.31985     -1.53973      0.10295         0.001214     -0.002062     -0.001033
     -3.31985     -7.69863      0.10295         0.000298      0.000306      0.000095
     -7.22943     -4.61918     -8.63583        -0.003259     -0.000970     -0.000232
     -9.95954     -4.61918      0.30885        -0.001017      0.000065     -0.000126
 -----------------------------------------------------------------------------------
    total drift:                               -0.000837      0.000004      0.000261
```

## Frequencies at the wave vectors that the supercell holds, in THz

(0.500, 0.000, 0.500): 0.57 0.72 0.88 1.05 1.15 1.20 1.27 1.49 1.60 1.60 1.73 1.91 1.96 2.09 2.22 2.30 2.39 3.05 3.26 3.51 4.21 4.35 5.01 5.06 5.23 5.31 5.48 5.56 9.27 9.33 10.14 10.15 10.16 10.34 10.53 10.98

(0.000, 0.500, 0.000): 0.69 0.73 0.80 0.98 0.99 1.25 1.46 1.49 1.51 1.61 1.78 2.04 2.12 2.16 2.49 2.74 2.79 2.95 3.01 3.31 4.19 4.28 4.98 5.03 5.27 5.33 5.48 5.57 9.22 9.31 10.08 10.08 10.09 10.21 10.87 11.14

Further known sources of error: the phonons' missing dipole–dipole term.
